# Excerpts of the DFT runs: KRbNb3TlO9

Calculated with VASP (r²SCAN+rVV10).

The nominal charges in KRbNb3TlO9 are K +1, Rb +1, Nb +5, Tl +1 and O -2.

VASP, the last line of OSZICAR for every state that had DFT:
polymorph F2, state S18, 30 atoms: 1 F= -.49182561E+03 E0= -.49182561E+03  d E =-.595390E-19
    E0 / atoms = -491.82561 / 30 = -16.39419 eV
polymorph F2, state F2-36, 60 atoms: 1 F= -.98362093E+03 E0= -.98362093E+03  d E =-.299023E-19
    E0 / atoms = -983.62093 / 60 = -16.39368 eV
polymorph F2, state F2-133, 60 atoms: 1 F= -.98361515E+03 E0= -.98361515E+03  d E =-.153053E-20
    E0 / atoms = -983.61515 / 60 = -16.39359 eV
polymorph F2, state F2-230, 60 atoms: 1 F= -.98360608E+03 E0= -.98360608E+03  d E =-.228655E-32
    E0 / atoms = -983.60608 / 60 = -16.39343 eV
polymorph S1518, state S1518, 30 atoms: 1 F= -.49177951E+03 E0= -.49177951E+03  d E =-.433352E-17
    E0 / atoms = -491.77951 / 30 = -16.39265 eV
polymorph F2, state S1326, 30 atoms: 1 F= -.49174343E+03 E0= -.49174343E+03  d E =-.563915E-20
    E0 / atoms = -491.74343 / 30 = -16.39145 eV
polymorph F1, state F1-1, 15 atoms: 1 F= -.24580827E+03 E0= -.24580827E+03  d E =-.505238E-85
    E0 / atoms = -245.80827 / 15 = -16.38722 eV
polymorph F1, state F1-2, 60 atoms: 1 F= -.98322017E+03 E0= -.98322017E+03  d E =-.128207E-30
    E0 / atoms = -983.22017 / 60 = -16.38700 eV
polymorph F1, state F1-7, 60 atoms: 1 F= -.98320166E+03 E0= -.98320166E+03  d E =-.270604E-23
    E0 / atoms = -983.20166 / 60 = -16.38669 eV
polymorph F1, state F1-20, 15 atoms: 1 F= -.24578034E+03 E0= -.24578034E+03  d E =-.248048E-80
    E0 / atoms = -245.78034 / 15 = -16.38536 eV
polymorph F1, state S1267, 30 atoms: 1 F= -.49154062E+03 E0= -.49154062E+03  d E =-.343545E-28
    E0 / atoms = -491.54062 / 30 = -16.38469 eV
polymorph F1, state S1457, 15 atoms: 1 F= -.24574155E+03 E0= -.24574155E+03  d E =-.151777E-95
    E0 / atoms = -245.74155 / 15 = -16.38277 eV
polymorph F1, state F1-162, 60 atoms: 1 F= -.98287771E+03 E0= -.98287771E+03  d E =-.106276E-36
    E0 / atoms = -982.87771 / 60 = -16.38130 eV
polymorph S1473, state S1473, 30 atoms: 1 F= -.49141330E+03 E0= -.49141330E+03  d E =-.337268E-35
    E0 / atoms = -491.41330 / 30 = -16.38044 eV
polymorph S1475, state S1475, 30 atoms: 1 F= -.49141187E+03 E0= -.49141187E+03  d E =-.178761E-58
    E0 / atoms = -491.41187 / 30 = -16.38040 eV
polymorph S1479, state S1479, 60 atoms: 1 F= -.98280067E+03 E0= -.98280067E+03  d E =-.131915E-36
    E0 / atoms = -982.80067 / 60 = -16.38001 eV
polymorph S1464, state S1464, 60 atoms: 1 F= -.98279816E+03 E0= -.98279816E+03  d E =-.498847E-35
    E0 / atoms = -982.79816 / 60 = -16.37997 eV
polymorph S1479, state S1481, 30 atoms: 1 F= -.49139100E+03 E0= -.49139100E+03  d E =-.853031E-19
    E0 / atoms = -491.39100 / 30 = -16.37970 eV
polymorph S1487, state S1487, 60 atoms: 1 F= -.98275817E+03 E0= -.98275817E+03  d E =-.404176E-20
    E0 / atoms = -982.75817 / 60 = -16.37930 eV
polymorph S1401, state S1401, 60 atoms: 1 F= -.98258468E+03 E0= -.98258468E+03  d E =-.171750E-62
    E0 / atoms = -982.58468 / 60 = -16.37641 eV
polymorph F1, state F1-SQS, 60 atoms: 1 F= -.98217406E+03 E0= -.98217406E+03  d E =-.618078E-35
    E0 / atoms = -982.17406 / 60 = -16.36957 eV

VASP's OSZICAR for state F2-230:
       N       E                     dE             d eps       ncg     rms          rms(c)
DAV:   1    -0.986337694766E+03   -0.98634E+03   -0.21529E+01 10725   0.179E+01    0.541E+01
DAV:   2    -0.983623609192E+03    0.27141E+01   -0.83339E+00 10875   0.163E+01    0.281E+01
DAV:   3    -0.983658631231E+03   -0.35022E-01   -0.12906E+00 11685   0.575E+00    0.994E+00
DAV:   4    -0.983605207210E+03    0.53424E-01   -0.18766E-01 12675   0.208E+00    0.632E+00
DAV:   5    -0.983607642603E+03   -0.24354E-02   -0.48146E-02 12420   0.107E+00    0.383E+00
DAV:   6    -0.983608050196E+03   -0.40759E-03   -0.28101E-02 12825   0.799E-01    0.130E+00
DAV:   7    -0.983606027046E+03    0.20231E-02   -0.61370E-03 12285   0.461E-01    0.521E-01
DAV:   8    -0.983606088686E+03   -0.61640E-04   -0.17001E-03 13035   0.117E-01    0.390E-01
DAV:   9    -0.983606108206E+03   -0.19520E-04   -0.37577E-04 12300   0.823E-02    0.397E-01
DAV:  10    -0.983606076018E+03    0.32188E-04   -0.94684E-05  8505   0.473E-02    0.163E-01
DAV:  11    -0.983606082105E+03   -0.60865E-05   -0.41673E-05  6255   0.324E-02
   1 F= -.98360608E+03 E0= -.98360608E+03  d E =-.228655E-32

VASP's OUTCAR for state F2-230, positions and forces, with the atoms in the order O O O O O O O O O O O O O O O O O O O O O O O O O O O O O O O O O O O O K K K K Rb Rb Rb Rb Nb Nb Nb Nb Nb Nb Nb Nb Nb Nb Nb Nb Tl Tl Tl Tl:
 POSITION                                       TOTAL-FORCE (eV/Angst)
 -----------------------------------------------------------------------------------
      0.60436      4.64047      3.66020         0.003483      0.004631     -0.000482
      2.64057      4.60692      1.66888        -0.012772      0.003216     -0.000370
      0.58191      6.73881      1.67551         0.002160     -0.014189     -0.000349
      0.60049      4.61915      7.63231         0.003227      0.003925     -0.001748
      6.73946      4.59092      5.67092        -0.013884      0.002450     -0.000015
      0.57403      2.61612      5.66553         0.001960     -0.012786     -0.000361
      4.64440      4.63605     11.60925         0.004855      0.004533     -0.002903
      2.64323      4.58717      9.61339        -0.011757      0.003339     -0.000360
      0.57983      6.74379      9.61386         0.002442     -0.013557     -0.000541
      4.64600      4.63784      3.65894         0.004731      0.004547     -0.002163
      6.74549      4.62310      1.66886        -0.014549      0.003129      0.000057
      0.60038      2.62296      1.67002         0.002919     -0.014081     -0.000316
      4.66417      4.62251      7.63390         0.005441      0.003374     -0.004265
      2.64492      4.58813      5.65156        -0.011257      0.002976      0.001070
      0.57019      6.74366      5.64338         0.001881     -0.013606      0.000207
      0.61196      4.63123     11.60518         0.004014      0.004505      0.000167
      6.73793      4.58143      9.59129        -0.013907      0.001841      0.000300
      0.57725      2.61644      9.59736         0.002458     -0.013753      0.000125
      4.62083      0.56288      3.65713         0.004700      0.003571     -0.000975
      6.71207      0.52107      1.67728        -0.013991      0.002131     -0.000022
      4.57838      2.61338      1.66939         0.002543     -0.015161     -0.000046
      4.62894      0.58926      7.63375         0.004530      0.003820     -0.003676
      2.61734      0.55888      5.65002        -0.009777      0.002597     -0.000145
      4.63628      6.73637      5.65021         0.003460     -0.013094      0.000615
      0.58714      0.57867     11.60763         0.003233      0.003337     -0.000189
      6.71031      0.56769      9.59970        -0.014057      0.003156      0.000073
      4.60896      2.60849      9.60275         0.002811     -0.014177      0.000681
      0.57230      0.56394      3.65673         0.003077      0.003458      0.000766
      2.61144      0.54869      1.67075        -0.010926      0.003171     -0.000057
      4.63122      6.73104      1.67033         0.003364     -0.013690     -0.000301
      0.57589      0.59609      7.63287         0.002294      0.003573     -0.001142
      6.71028      0.55400      5.65555        -0.013578      0.002452     -0.000419
      4.61176      2.60962      5.66375         0.002831     -0.013649     -0.000182
      4.61065      0.57264     11.61135         0.004597      0.003685     -0.002121
      2.61826      0.56010      9.61333        -0.010610      0.002614      0.000241
      4.62974      6.73461      9.61426         0.002933     -0.012464      0.000001
      6.61045      2.49556      7.63152        -0.001594     -0.000780     -0.001237
      2.51168      2.50114     11.60774        -0.001232     -0.001628      0.000026
      2.50852      2.49704      3.66286        -0.000915     -0.001320      0.000583
      2.51633      2.50274      7.63269        -0.000287     -0.000773     -0.001264
      6.65028      6.61331      3.66531        -0.002069     -0.001122      0.002590
      2.55312      6.62283     11.60363        -0.001486     -0.001118     -0.000730
      2.55124      6.61915      7.63160        -0.001903     -0.001780     -0.001344
      2.55607      6.62389      3.66710        -0.001577     -0.001309      0.001772
      4.49311      4.47292      1.67077         0.008675      0.006233      0.003302
      0.42401      4.46384      5.65086         0.006531      0.006265      0.000983
      4.50087      4.46233      9.61576         0.008235      0.007064      0.002307
      0.42819      4.46938      1.67149         0.005406      0.005805      0.001190
      4.50273      4.46376      5.64634         0.007862      0.007202      0.002615
      0.42616      4.46121      9.62222         0.005132      0.006344      0.000817
      0.40124      0.38857      1.66796         0.005476      0.008897      0.000464
      4.47351      0.39818      5.65429         0.007104      0.008996      0.002953
      0.38844      0.39634      9.61974         0.005641      0.008108      0.000643
      4.46636      0.39066      1.66747         0.007319      0.008888      0.001718
      0.39215      0.39838      5.66026         0.006450      0.009144      0.000960
      4.47147      0.40026      9.61293         0.007288      0.007413      0.001499
      6.62348      6.57981     11.60411         0.000548      0.001446     -0.001482
      6.59963      2.47645     11.61863         0.000499      0.000960      0.000459
      6.60238      2.47915      3.65241        -0.000093      0.000722      0.000027
      6.62598      6.58479      7.63876         0.000110      0.000520     -0.000004
 -----------------------------------------------------------------------------------
    total drift:                                0.026355     -0.005999     -0.026345
